# Ion migration: Li4Fe2SnBr14, polymorph F2

The nominal charges in Li4Fe2SnBr14 are Li +1, Fe +3, Sn +4 and Br -1.

Barrier for an Li vacancy to cross polymorph F2 (ordering F2-1, which with any orderings that it stands in for has 100% of the weight at 300 K) over Li's own sites only, by nudged elastic bands in the learned potential,
  which was given the vacancy's nominal charge (168 sites; 10 of 10 bands converged); each is a saddle above the lowest vacancy, and ± is the change in the limiting hop's own barrier in a larger box,
  though a way in more directions may need an earlier row's hop too, and share its error; indices refer to the smallest cell (a, b, c = 6.48, 12.53, 13.66 Å; α, β, γ = 97°, 104°, 95°), whose axes needn't be the conventional cell's
crosses                 barrier (eV)
along [1 0 0]           0.52 ± 0.01
in a further direction  no path among the hops tried

Barrier for a Br vacancy to cross polymorph F2 (ordering F2-1, which with any orderings that it stands in for has 100% of the weight at 300 K) over Br's own sites only, by nudged elastic bands in the learned potential,
  which was given the vacancy's nominal charge (168 sites; 48 of 48 bands converged); each is a saddle above the lowest vacancy, and ± is the change in the limiting hop's own barrier in a larger box,
  though a way in more directions may need an earlier row's hop too, and share its error; indices refer to the smallest cell (a, b, c = 6.48, 12.53, 13.66 Å; α, β, γ = 97°, 104°, 95°), whose axes needn't be the conventional cell's; hops over 3.82 Å were tried only where needed to join the sites, so a barrier may be too high
crosses                    barrier (eV)
along [1 0 0]              0.52 ± 0.03
within the (0 1 0) planes  1.17 ± 0.03
in all three directions    1.41 ± 0.09

Molecular dynamics with 1 of 48 Li ions taken out, 120 ps each; a hop is a move of over 1.8 Å in 2 ps, even if later undone, while the ions' counts compare the run's end with its start; D and σ are means over three directions, and include any bounded motion too slow to level off in the run; ± is from resampling the ions, or for σ together from blocks; nominal charges, no dopants to trap vacancies, and an upper limit where under two ions went 6 Å
T (K)  hops  ions beyond 2 Å  beyond 6 Å  D (cm²/s)
430    4     1                0           not resolved
470    7     1                0           not resolved
520    8     23               0           not given, as 50% of the other atoms moved
560    27    3                1           not resolved
600    36    5                2           not resolved

Elements whose vacancies were not tried
Fe, Sn

Not in the ±: the barriers to crossing for Br may be far too high, and the easiest direction and ion may be others, since the search tried few hops beyond the shortest, and a missing hop can open an easier way.

Wall time and hardware
Nudged elastic bands of Li and Br in the learned potential, 83 to 503 atoms, 105329 configurations: 121 s on one NVIDIA H100 shared with up to 1 other run

Further known sources of error: forms, sites, paths or phases that the search missed.
